# Local structure and the atoms' vibrations: Eu3Nb4CrO16, polymorph S5

The nominal charges in Eu3Nb4CrO16 are Eu +3, Nb +5, Cr +3 and O -2.

Local structure and the atoms' vibrations of polymorph S5: near contacts, from the learned potential's harmonic phonons
| Pair | Contacts in the primitive cell | Mean length (Å) | Static variance (Å²) | Thermal σ² at 20 K (Å²) | At 300 K | Range of lengths (Å) | Range of σ² at 300 K |
| --- | --- | --- | --- | --- | --- | --- | --- |
| Cr–O | 12 | 1.989 | 0.0003 | 0.0029 | 0.0038 | 1.963 to 2.012 | 0.0033 to 0.0044 |
| Nb–O | 48 | 2.015 | 0.0219 | 0.0025 | 0.0036 | 1.834 to 2.258 | 0.0020 to 0.0066 |
| Eu–O | 48 | 2.395 | 0.0034 | 0.0033 | 0.0060 | 2.314 to 2.485 | 0.0045 to 0.0080 |

The atoms' vibrations in S5, where β is the reduced partition function ratio for a nominal isotope one unit heavier than the element's mean mass
| Element | Kinetic energy at 300 K (meV) | Mean force constant (N/m) | 1000 ln β per mass unit at 300 K | At 600 K |
| --- | --- | --- | --- | --- |
| O | 54.38 | 224 | 35.51 | 9.72 |
| Cr | 46.46 | 337 | 5.60 | 1.47 |
| Nb | 45.52 | 548 | 2.78 | 0.74 |
| Eu | 40.61 | 227 | 0.46 | 0.12 |

Limits and warnings
The motion is harmonic, so the peaks are symmetric. These values have no error bar of their own.
The potential has no spins, so magnetic order, its heat capacity and its coupling to the lattice are left out.
No separate long-range electric term is added to the phonons, so the splitting of longitudinal from transverse optical modes is missing at Γ and rough near it.
Neutrons are strongly absorbed by natural Eu, and that absorption is left out.

Wall time and hardware
The phonons, the pair distributions and the neutron spectra together, in the learned potential, for S5 (48 atoms in the cell): 31 s on one H100 and 20 CPU cores, both shared with up to five other calculations.
